# Ordering by a cluster expansion and Monte Carlo: Ba5MgZnFeAgBr18

DFT here is VASP in r²SCAN+rVV10.

## The cells

The lattice of Ba5MgZnFeAgBr18 (F1), in its primitive cell (Å, degrees and fractional coordinates), with the shared sites' fillings Mg 0.25, Fe 0.25, Zn 0.25, Ag 0.25
P1; a 9.221, b 9.505, c 9.820, α 102.6, β 98.4, γ 95.2
Br 0.072 0.726 0.744
Br 0.692 0.567 0.758
Ba 0.846 0.905 0.925
Br 0.074 0.477 0.149
Br 0.912 0.148 0.243
Ba 0.107 0.754 0.421
Br 0.204 0.100 0.512
Br 0.831 0.923 0.563
Ba 0.971 0.309 0.642
Br 0.455 0.726 0.345
Br 0.295 0.475 0.526
Ba 0.465 0.269 0.768
Br 0.336 0.554 0.923
Br 0.184 0.139 0.893
Mg/Fe/Zn/Ag 0.308 0.809 0.919
Br 0.533 0.982 0.090
Br 0.161 0.877 0.128
Ba 0.292 0.221 0.236
Br 0.801 0.749 0.185
Br 0.564 0.378 0.117
Mg/Fe/Zn/Ag 0.660 0.927 0.329
Br 0.838 0.507 0.435
Br 0.596 0.181 0.464
Mg/Fe/Zn/Ag 0.547 0.652 0.566
Br 0.797 0.225 0.877
Br 0.464 0.888 0.724
Mg/Fe/Zn/Ag 0.830 0.375 0.177

The last line of VASP's OSZICAR on the fine mesh, in eV for the primitive cell
F1-3, 54 atoms: 1 F= -.93527835E+03 E0= -.93527835E+03  d E =-.105702E-77  mag=     9.9999
O4, 27 atoms: 1 F= -.46760882E+03 E0= -.46760882E+03  d E =-.558312E-11  mag=     5.0000
O5, 27 atoms: 1 F= -.46758899E+03 E0= -.46758899E+03  d E =-.839161E-25  mag=     5.0000
O6, 54 atoms: 1 F= -.93513664E+03 E0= -.93513664E+03  d E =-.141626E-17  mag=    10.0000
F1-33, 54 atoms: 1 F= -.93497604E+03 E0= -.93497604E+03  d E =-.349082E-53  mag=    10.0000
O9, 27 atoms: 1 F= -.46746278E+03 E0= -.46746278E+03  d E =-.166639E-20  mag=     5.0000
O10, 27 atoms: 1 F= -.46744932E+03 E0= -.46744932E+03  d E =-.403796E-20  mag=     5.0000
O11, 27 atoms: 1 F= -.46742336E+03 E0= -.46742336E+03  d E =-.116475E-14  mag=     5.0000
O12, 27 atoms: 1 F= -.46736055E+03 E0= -.46736055E+03  d E =-.482282E-12  mag=     5.0000
O13, 27 atoms: 1 F= -.46728190E+03 E0= -.46728190E+03  d E =-.628420E-24  mag=     5.0000
O14, 27 atoms: 1 F= -.46725584E+03 E0= -.46725584E+03  d E =-.854512E-40  mag=     5.0000
O15, 27 atoms: 1 F= -.46714318E+03 E0= -.46714318E+03  d E =-.603248E-17  mag=     5.0000
O16, 27 atoms: 1 F= -.46710597E+03 E0= -.46710597E+03  d E =-.239863E-30  mag=     5.0000
O17, 27 atoms: 1 F= -.46710023E+03 E0= -.46710023E+03  d E =-.709015E-18  mag=     5.0000
O18, 27 atoms: 1 F= -.46709902E+03 E0= -.46709902E+03  d E =-.156533E-17  mag=     5.0000
O19, 27 atoms: 1 F= -.46708662E+03 E0= -.46708662E+03  d E =-.698854E-18  mag=     5.0000
O20, 27 atoms: 1 F= -.46701097E+03 E0= -.46701097E+03  d E =-.437019E-12  mag=     5.0000
O21, 27 atoms: 1 F= -.46695870E+03 E0= -.46695870E+03  d E =-.666165E-34  mag=     5.0000
O22, 27 atoms: 1 F= -.46695503E+03 E0= -.46695503E+03  d E =-.943530E-18  mag=     5.0000
O23, 27 atoms: 1 F= -.46695064E+03 E0= -.46695064E+03  d E =-.406079E-16  mag=     5.0000
O24, 27 atoms: 1 F= -.46690047E+03 E0= -.46690047E+03  d E =-.168512E-15  mag=     5.0000
O25, 27 atoms: 1 F= -.46680092E+03 E0= -.46680092E+03  d E =-.152678E-18  mag=     4.9999
O26, 27 atoms: 1 F= -.46665989E+03 E0= -.46665989E+03  d E =-.140404E-44  mag=     5.0000

Orderings in DFT, in meV per atom from the lowest. Those without an earlier name are named O with their rank
| Ordering | Atoms | Space group | Volume (Å³/atom) | Gap in r²SCAN+rVV10 (eV) | DFT | Predicted with it left out |
| --- | --- | --- | --- | --- | --- | --- |
| F3-1 | 27 | P1 | 30.86 | 1.001 | 0.00 | 1.04 |
| F1-1 | 27 | P1 | 30.87 | 1.001 | 0.02 | 1.04 |
| F1-3 | 54 | P1 | 30.70 | 1.018 | 2.66 | 2.65 |
| O4 | 27 | P1 | 30.78 | 0.873 | 3.79 | 4.98 |
| O5 | 27 | P1 | 30.58 | 1.053 | 4.52 | 3.06 |
| O6 | 54 | P1 | 30.82 | 0.609 | 5.29 | 2.72 |
| F3-6 | 54 | P1 | 30.90 | 0.780 | 6.29 | 7.40 |
| F1-33 | 54 | P1 | 30.83 | 0.765 | 8.26 | 9.91 |
| O9 | 27 | P1 | 30.73 | 0.752 | 9.20 | 8.21 |
| O10 | 27 | P1 | 31.05 | 0.833 | 9.69 | 12.24 |
| O11 | 27 | P1 | 30.64 | 0.674 | 10.66 | 8.36 |
| O12 | 27 | P1 | 31.03 | 0.910 | 12.98 | 16.69 |
| O13 | 27 | P1 | 30.74 | 0.751 | 15.89 | 17.94 |
| O14 | 27 | P1 | 31.65 | 0.663 | 16.86 | 17.77 |
| O15 | 27 | P1 | 30.96 | 0.527 | 21.03 | 17.47 |
| O16 | 27 | P1 | 31.47 | 0.581 | 22.41 | 23.96 |
| O17 | 27 | P1 | 31.50 | 0.848 | 22.62 | 28.76 |
| O18 | 27 | P1 | 31.60 | 0.544 | 22.67 | 24.14 |
| O19 | 27 | P1 | 31.24 | 0.359 | 23.13 | 22.91 |
| O20 | 27 | P1 | 32.18 | 0.628 | 25.93 | 27.22 |
| O21 | 27 | P1 | 31.95 | 0.589 | 27.86 | 25.58 |
| O22 | 27 | P1 | 31.34 | 0.345 | 28.00 | 24.41 |
| O23 | 27 | P1 | 31.08 | 0.529 | 28.16 | 25.13 |
| O24 | 27 | P1 | 30.70 | 0.347 | 30.02 | 25.70 |
| O25 | 27 | P1 | 30.65 | 0.388 | 33.71 | 40.08 |
| O26 | 27 | P1 | 32.06 | 0.688 | 38.93 | 31.68 |

## The lowest new orderings as DFT relaxed them

O4: a 9.168, b 9.448, c 9.948, α 102.4, β 97.1, γ 94.1
Br 0.072 0.753 0.735
Br 0.716 0.552 0.786
Ba 0.826 0.896 0.922
Br 0.048 0.471 0.136
Br 0.904 0.135 0.235
Ba 0.098 0.756 0.408
Br 0.192 0.109 0.525
Br 0.816 0.919 0.537
Ba 0.028 0.390 0.718
Br 0.453 0.745 0.340
Br 0.290 0.486 0.513
Ba 0.480 0.261 0.765
Br 0.333 0.557 0.912
Br 0.208 0.143 0.905
Mg 0.311 0.827 0.910
Br 0.530 0.980 0.097
Br 0.151 0.870 0.117
Ba 0.277 0.221 0.240
Br 0.785 0.745 0.185
Br 0.574 0.376 0.120
Fe 0.648 0.921 0.329
Br 0.840 0.505 0.450
Br 0.581 0.167 0.444
Ag 0.582 0.627 0.556
Br 0.807 0.202 0.852
Br 0.479 0.884 0.731
Zn 0.826 0.367 0.207
Energy 3.79 meV per atom.

O5: a 9.186, b 9.635, c 9.732, α 102.5, β 98.2, γ 95.2
Br 0.083 0.733 0.754
Br 0.717 0.548 0.774
Ba 0.828 0.897 0.919
Br 0.079 0.488 0.137
Br 0.917 0.152 0.242
Ba 0.112 0.746 0.423
Br 0.209 0.084 0.502
Br 0.836 0.926 0.573
Ba 0.955 0.282 0.617
Br 0.451 0.734 0.348
Br 0.277 0.463 0.536
Ba 0.457 0.278 0.765
Br 0.388 0.607 0.946
Br 0.173 0.156 0.885
Fe 0.319 0.826 0.921
Br 0.525 0.992 0.096
Br 0.161 0.883 0.114
Ba 0.280 0.229 0.234
Br 0.797 0.767 0.197
Br 0.552 0.382 0.121
Zn 0.651 0.918 0.350
Br 0.841 0.508 0.430
Br 0.600 0.170 0.460
Ag 0.580 0.623 0.552
Br 0.786 0.218 0.882
Br 0.451 0.887 0.731
Mg 0.829 0.370 0.163
Energy 4.52 meV per atom.

O9: a 9.211, b 9.587, c 9.835, α 103.6, β 97.8, γ 95.1
Br 0.069 0.733 0.745
Br 0.707 0.542 0.763
Ba 0.818 0.890 0.915
Br 0.051 0.492 0.125
Br 0.918 0.153 0.226
Ba 0.114 0.762 0.427
Br 0.180 0.109 0.517
Br 0.813 0.903 0.574
Ba 0.022 0.380 0.713
Br 0.442 0.726 0.327
Br 0.282 0.476 0.513
Ba 0.468 0.256 0.760
Br 0.338 0.551 0.914
Br 0.190 0.158 0.904
Mg 0.316 0.816 0.917
Br 0.531 0.983 0.091
Br 0.153 0.878 0.120
Ba 0.300 0.215 0.242
Br 0.801 0.773 0.203
Br 0.579 0.387 0.122
Zn 0.645 0.915 0.351
Br 0.851 0.495 0.424
Br 0.600 0.167 0.457
Ag 0.584 0.643 0.549
Br 0.798 0.217 0.884
Br 0.450 0.885 0.719
Fe 0.836 0.364 0.174
Energy 9.20 meV per atom.

O10: a 9.373, b 9.583, c 9.721, α 101.2, β 99.0, γ 95.7
Br 0.083 0.722 0.767
Br 0.680 0.584 0.742
Ba 0.858 0.918 0.924
Br 0.103 0.483 0.151
Br 0.914 0.153 0.234
Ba 0.105 0.749 0.421
Br 0.206 0.090 0.506
Br 0.841 0.920 0.577
Ba 0.940 0.258 0.597
Br 0.456 0.699 0.354
Br 0.277 0.469 0.553
Ba 0.459 0.278 0.770
Br 0.390 0.602 0.958
Br 0.177 0.147 0.891
Fe 0.316 0.820 0.932
Br 0.532 0.985 0.076
Br 0.179 0.886 0.131
Ba 0.295 0.233 0.242
Br 0.815 0.719 0.156
Br 0.561 0.368 0.119
Ag 0.667 0.912 0.321
Br 0.853 0.506 0.432
Br 0.588 0.188 0.473
Zn 0.497 0.653 0.585
Br 0.797 0.249 0.880
Br 0.427 0.880 0.717
Mg 0.840 0.395 0.164
Energy 9.69 meV per atom.

O11: a 9.235, b 9.598, c 9.763, α 103.0, β 98.1, γ 95.6
Br 0.073 0.735 0.746
Br 0.709 0.546 0.765
Ba 0.825 0.891 0.913
Br 0.056 0.485 0.128
Br 0.913 0.149 0.229
Ba 0.114 0.760 0.424
Br 0.179 0.105 0.515
Br 0.814 0.907 0.569
Ba 0.020 0.381 0.714
Br 0.439 0.720 0.328
Br 0.281 0.474 0.521
Ba 0.465 0.262 0.759
Br 0.341 0.559 0.922
Br 0.187 0.166 0.902
Zn 0.319 0.808 0.917
Br 0.532 0.980 0.092
Br 0.159 0.880 0.114
Ba 0.296 0.219 0.243
Br 0.805 0.758 0.191
Br 0.578 0.383 0.123
Mg 0.645 0.918 0.337
Br 0.852 0.493 0.425
Br 0.593 0.176 0.460
Ag 0.583 0.647 0.553
Br 0.794 0.218 0.885
Br 0.446 0.885 0.726
Fe 0.835 0.362 0.174
Energy 10.66 meV per atom.

O12: a 9.180, b 9.668, c 9.801, α 100.2, β 98.6, γ 96.4
Br 0.087 0.741 0.766
Br 0.695 0.576 0.770
Ba 0.858 0.917 0.940
Br 0.062 0.486 0.139
Br 0.912 0.162 0.246
Ba 0.119 0.737 0.425
Br 0.199 0.072 0.503
Br 0.821 0.902 0.583
Ba 0.944 0.255 0.604
Br 0.447 0.673 0.341
Br 0.249 0.450 0.546
Ba 0.456 0.276 0.758
Br 0.380 0.599 0.956
Br 0.176 0.165 0.893
Fe 0.326 0.818 0.921
Br 0.532 0.995 0.057
Br 0.187 0.891 0.128
Ba 0.287 0.244 0.244
Br 0.817 0.763 0.196
Br 0.576 0.376 0.111
Ag 0.625 0.921 0.316
Br 0.831 0.513 0.446
Br 0.583 0.183 0.459
Mg 0.623 0.688 0.564
Br 0.782 0.214 0.860
Br 0.446 0.860 0.704
Zn 0.834 0.387 0.198
Energy 12.98 meV per atom.

O13: a 9.301, b 9.448, c 9.893, α 103.6, β 98.5, γ 94.3
Br 0.062 0.706 0.755
Br 0.681 0.579 0.732
Ba 0.855 0.919 0.924
Br 0.104 0.477 0.157
Br 0.914 0.178 0.234
Ba 0.120 0.760 0.436
Br 0.201 0.107 0.520
Br 0.848 0.941 0.573
Ba 0.936 0.299 0.600
Br 0.462 0.686 0.346
Br 0.275 0.475 0.542
Ba 0.462 0.282 0.776
Br 0.366 0.573 0.943
Br 0.197 0.110 0.907
Mg 0.302 0.826 0.929
Br 0.547 0.964 0.087
Br 0.161 0.877 0.146
Ba 0.300 0.218 0.249
Br 0.801 0.677 0.129
Br 0.575 0.348 0.122
Ag 0.663 0.910 0.331
Br 0.841 0.527 0.418
Br 0.590 0.203 0.479
Zn 0.500 0.652 0.577
Br 0.814 0.263 0.886
Br 0.439 0.886 0.715
Fe 0.840 0.424 0.162
Energy 15.89 meV per atom.

O14: a 9.731, b 9.609, c 9.561, α 100.8, β 99.0, γ 97.8
Br 0.051 0.689 0.755
Br 0.651 0.588 0.729
Ba 0.877 0.902 0.922
Br 0.044 0.501 0.124
Br 0.929 0.156 0.239
Ba 0.095 0.772 0.438
Br 0.207 0.121 0.514
Br 0.850 0.953 0.573
Ba 0.021 0.333 0.687
Br 0.477 0.726 0.338
Br 0.265 0.486 0.493
Ba 0.474 0.247 0.772
Br 0.317 0.494 0.904
Br 0.171 0.125 0.894
Ag 0.324 0.777 0.946
Br 0.548 0.992 0.087
Br 0.172 0.886 0.152
Ba 0.322 0.216 0.232
Br 0.807 0.767 0.192
Br 0.599 0.393 0.120
Mg 0.669 0.939 0.333
Br 0.858 0.486 0.427
Br 0.597 0.178 0.468
Zn 0.481 0.670 0.574
Br 0.797 0.222 0.885
Br 0.406 0.882 0.701
Fe 0.844 0.364 0.175
Energy 16.86 meV per atom.

O15: a 9.198, b 9.447, c 9.942, α 101.6, β 96.6, γ 94.6
Br 0.073 0.731 0.729
Br 0.695 0.577 0.779
Ba 0.866 0.911 0.927
Br 0.047 0.465 0.160
Br 0.894 0.136 0.252
Ba 0.107 0.760 0.416
Br 0.183 0.119 0.523
Br 0.811 0.907 0.538
Ba 0.008 0.379 0.706
Br 0.466 0.747 0.333
Br 0.341 0.490 0.515
Ba 0.465 0.255 0.763
Br 0.301 0.513 0.909
Br 0.180 0.132 0.900
Ag 0.331 0.799 0.912
Br 0.542 0.983 0.090
Br 0.162 0.875 0.136
Ba 0.284 0.217 0.233
Br 0.798 0.747 0.183
Br 0.568 0.380 0.118
Fe 0.662 0.934 0.311
Br 0.813 0.511 0.450
Br 0.577 0.161 0.446
Mg 0.589 0.670 0.559
Br 0.794 0.215 0.864
Br 0.484 0.887 0.713
Zn 0.813 0.365 0.211
Energy 21.03 meV per atom.

O16: a 9.368, b 9.670, c 9.794, α 102.7, β 97.4, γ 96.2
Br 0.073 0.709 0.749
Br 0.680 0.568 0.759
Ba 0.872 0.902 0.928
Br 0.035 0.505 0.119
Br 0.932 0.162 0.225
Ba 0.111 0.773 0.438
Br 0.170 0.125 0.520
Br 0.790 0.870 0.582
Ba 0.014 0.371 0.723
Br 0.447 0.723 0.319
Br 0.325 0.484 0.512
Ba 0.463 0.250 0.756
Br 0.322 0.507 0.916
Br 0.173 0.138 0.901
Ag 0.336 0.786 0.930
Br 0.548 0.995 0.074
Br 0.169 0.886 0.149
Ba 0.309 0.213 0.235
Br 0.807 0.786 0.212
Br 0.591 0.394 0.126
Zn 0.621 0.920 0.298
Br 0.864 0.489 0.432
Br 0.599 0.153 0.451
Mg 0.556 0.690 0.570
Br 0.787 0.210 0.875
Br 0.422 0.889 0.691
Fe 0.840 0.368 0.182
Energy 22.41 meV per atom.

O17: a 9.640, b 9.580, c 9.696, α 100.2, β 101.1, γ 98.0
Br 0.093 0.740 0.774
Br 0.671 0.601 0.738
Ba 0.879 0.924 0.932
Br 0.102 0.498 0.176
Br 0.908 0.151 0.239
Ba 0.085 0.771 0.429
Br 0.197 0.118 0.517
Br 0.831 0.922 0.567
Ba 0.940 0.264 0.613
Br 0.506 0.656 0.334
Br 0.283 0.494 0.552
Ba 0.462 0.277 0.779
Br 0.353 0.543 0.950
Br 0.164 0.156 0.897
Zn 0.305 0.780 0.968
Br 0.536 0.940 0.029
Br 0.202 0.898 0.165
Ba 0.293 0.255 0.247
Br 0.812 0.704 0.146
Br 0.570 0.326 0.123
Ag 0.661 0.937 0.305
Br 0.857 0.505 0.442
Br 0.581 0.192 0.476
Fe 0.494 0.668 0.570
Br 0.797 0.255 0.885
Br 0.434 0.891 0.650
Mg 0.841 0.401 0.171
Energy 22.62 meV per atom.

O18: a 9.873, b 9.503, c 9.505, α 100.0, β 97.9, γ 99.5
Br 0.053 0.702 0.765
Br 0.656 0.606 0.737
Ba 0.880 0.910 0.930
Br 0.064 0.488 0.141
Br 0.909 0.131 0.249
Ba 0.092 0.767 0.437
Br 0.208 0.133 0.517
Br 0.842 0.946 0.555
Ba 0.031 0.347 0.697
Br 0.501 0.725 0.338
Br 0.277 0.508 0.512
Ba 0.480 0.266 0.763
Br 0.325 0.505 0.908
Br 0.164 0.126 0.887
Ag 0.312 0.789 0.943
Br 0.572 0.942 0.070
Br 0.186 0.902 0.161
Ba 0.278 0.253 0.226
Br 0.812 0.740 0.191
Br 0.570 0.352 0.118
Fe 0.685 0.934 0.315
Br 0.855 0.480 0.444
Br 0.578 0.136 0.431
Zn 0.493 0.694 0.585
Br 0.792 0.225 0.876
Br 0.409 0.900 0.701
Mg 0.830 0.357 0.178
Energy 22.67 meV per atom.

O19: a 9.403, b 9.615, c 9.675, α 99.8, β 98.0, γ 97.3
Br 0.085 0.731 0.761
Br 0.677 0.593 0.749
Ba 0.858 0.920 0.923
Br 0.112 0.479 0.155
Br 0.903 0.125 0.250
Ba 0.096 0.739 0.409
Br 0.214 0.085 0.509
Br 0.839 0.914 0.562
Ba 0.955 0.259 0.603
Br 0.470 0.731 0.358
Br 0.291 0.472 0.546
Ba 0.463 0.278 0.770
Br 0.377 0.599 0.954
Br 0.171 0.148 0.888
Fe 0.313 0.816 0.928
Br 0.529 0.986 0.083
Br 0.170 0.880 0.124
Ba 0.290 0.227 0.237
Br 0.796 0.738 0.171
Br 0.548 0.371 0.113
Mg 0.683 0.934 0.322
Br 0.853 0.503 0.452
Br 0.595 0.165 0.463
Zn 0.505 0.667 0.586
Br 0.788 0.229 0.865
Br 0.440 0.889 0.725
Ag 0.834 0.389 0.167
Energy 23.13 meV per atom.

O20: a 9.849, b 9.667, c 9.411, α 98.3, β 98.4, γ 96.5
Br 0.071 0.712 0.774
Br 0.648 0.615 0.729
Ba 0.882 0.920 0.922
Br 0.049 0.468 0.134
Br 0.898 0.128 0.240
Ba 0.067 0.770 0.431
Br 0.193 0.149 0.525
Br 0.828 0.925 0.557
Ba 0.044 0.369 0.735
Br 0.500 0.719 0.322
Br 0.286 0.506 0.507
Ba 0.475 0.233 0.776
Br 0.339 0.496 0.920
Br 0.178 0.122 0.897
Ag 0.327 0.773 0.968
Br 0.547 0.976 0.044
Br 0.184 0.898 0.172
Ba 0.306 0.233 0.231
Br 0.804 0.747 0.170
Br 0.603 0.373 0.126
Mg 0.689 0.955 0.304
Br 0.867 0.482 0.463
Br 0.565 0.151 0.442
Fe 0.482 0.686 0.560
Br 0.792 0.216 0.848
Br 0.389 0.880 0.666
Zn 0.842 0.364 0.212
Energy 25.93 meV per atom.

O21: a 9.521, b 9.756, c 9.751, α 98.7, β 101.0, γ 99.1
Br 0.086 0.744 0.774
Br 0.666 0.597 0.741
Ba 0.877 0.926 0.929
Br 0.071 0.503 0.163
Br 0.923 0.155 0.244
Ba 0.077 0.774 0.429
Br 0.207 0.113 0.517
Br 0.825 0.915 0.568
Ba 0.945 0.248 0.609
Br 0.499 0.639 0.333
Br 0.269 0.484 0.548
Ba 0.470 0.276 0.778
Br 0.351 0.540 0.948
Br 0.175 0.157 0.900
Mg 0.307 0.784 0.970
Br 0.538 0.963 0.017
Br 0.206 0.908 0.170
Ba 0.302 0.269 0.242
Br 0.804 0.752 0.170
Br 0.599 0.353 0.118
Ag 0.658 0.945 0.301
Br 0.857 0.501 0.458
Br 0.581 0.182 0.458
Fe 0.486 0.656 0.569
Br 0.793 0.225 0.863
Br 0.431 0.876 0.639
Zn 0.854 0.383 0.217
Energy 27.86 meV per atom.

O22: a 9.357, b 9.614, c 9.858, α 101.5, β 100.7, γ 95.3
Br 0.098 0.755 0.758
Br 0.701 0.563 0.739
Ba 0.839 0.898 0.913
Br 0.071 0.481 0.143
Br 0.909 0.151 0.240
Ba 0.106 0.762 0.419
Br 0.206 0.099 0.506
Br 0.841 0.925 0.570
Ba 0.950 0.265 0.626
Br 0.440 0.683 0.332
Br 0.278 0.470 0.540
Ba 0.463 0.276 0.767
Br 0.371 0.570 0.942
Br 0.182 0.172 0.893
Zn 0.308 0.805 0.955
Br 0.514 0.990 0.072
Br 0.161 0.890 0.137
Ba 0.303 0.229 0.238
Br 0.804 0.744 0.172
Br 0.588 0.376 0.126
Ag 0.635 0.915 0.325
Br 0.864 0.501 0.429
Br 0.594 0.199 0.472
Mg 0.508 0.653 0.578
Br 0.796 0.230 0.890
Br 0.480 0.894 0.708
Fe 0.847 0.372 0.183
Energy 28.00 meV per atom.

## Every temperature

Canonical Monte Carlo (mchammer), cooling 16 boxes of 12×6×6 cells with 1728 shared sites, for about 72 kept sweeps at each temperature. Energies are from the lowest ordering in DFT, and ± is the standard error over the boxes. Vibrations are left out. The random limit has 20.76 meV per atom (± 1.23 over refits, in its height over the lowest ordering's fitted energy), and an entropy of 0.2054 k per atom, from which the rest is integrated. Its error grows on cooling, and can take it below zero
| T (K) | Energy (meV/atom) | Heat capacity (k per shared site) | Entropy (k/atom) | Free energy (meV/atom) |
| --- | --- | --- | --- | --- |
| 40000 | 20.16 ± 0.02 | 0.001 ± 0.000 | 0.2053 | −687.46 |
| 16000 | 19.34 ± 0.03 | 0.006 ± 0.000 | 0.2049 | −263.13 |
| 9000 | 18.17 ± 0.02 | 0.023 ± 0.002 | 0.2037 | −139.81 |
| 6000 | 16.82 ± 0.02 | 0.055 ± 0.003 | 0.2015 | −87.37 |
| 4000 | 14.79 ± 0.02 | 0.108 ± 0.008 | 0.1966 | −52.98 |
| 3000 | 12.93 ± 0.02 | 0.157 ± 0.011 | 0.1903 | −36.27 |
| 2400 | 11.28 ± 0.02 | 0.250 ± 0.024 | 0.1832 | −26.60 |
| 2000 | 9.91 ± 0.02 | 0.284 ± 0.027 | 0.1758 | −20.40 |
| 1700 | 8.61 ± 0.02 | 0.323 ± 0.029 | 0.1676 | −15.95 |
| 1450 | 7.41 ± 0.03 | 0.372 ± 0.025 | 0.1588 | −12.43 |
| 1200 | 6.08 ± 0.02 | 0.422 ± 0.033 | 0.1470 | −9.12 |
| 1050 | 5.21 ± 0.01 | 0.407 ± 0.021 | 0.1380 | −7.27 |
| 1027 | 5.04 ± 0.01 | 0.457 ± 0.021 | 0.1361 | −7.00 |
| 987 | 4.77 ± 0.01 | 0.457 ± 0.021 | 0.1329 | −6.54 |
| 948 | 4.55 ± 0.01 | 0.460 ± 0.026 | 0.1304 | −6.10 |
| 900 | 4.27 ± 0.01 | 0.478 ± 0.031 | 0.1268 | −5.56 |
| 869 | 4.06 ± 0.01 | 0.454 ± 0.018 | 0.1241 | −5.23 |
| 829 | 3.81 ± 0.01 | 0.503 ± 0.028 | 0.1206 | −4.81 |
| 780 | 3.49 ± 0.01 | 0.515 ± 0.023 | 0.1160 | −4.31 |
| 750 | 3.29 ± 0.01 | 0.486 ± 0.021 | 0.1129 | −4.01 |
| 711 | 3.03 ± 0.01 | 0.455 ± 0.027 | 0.1088 | −3.64 |
| 680 | 2.85 ± 0.01 | 0.443 ± 0.024 | 0.1058 | −3.35 |
| 632 | 2.56 ± 0.01 | 0.427 ± 0.030 | 0.1007 | −2.92 |
| 600 | 2.38 ± 0.01 | 0.383 ± 0.021 | 0.0974 | −2.65 |
| 520 | 1.93 ± 0.01 | 0.300 ± 0.024 | 0.0880 | −2.01 |
| 450 | 1.60 ± 0.01 | 0.238 ± 0.025 | 0.0800 | −1.50 |
| 390 | 1.35 ± 0.01 | 0.238 ± 0.023 | 0.0731 | −1.10 |
| 340 | 1.14 ± 0.01 | 0.249 ± 0.025 | 0.0663 | −0.80 |
| 300 | 0.99 ± 0.01 | 0.207 ± 0.014 | 0.0609 | −0.58 |
| 260 | 0.85 ± 0.01 | 0.196 ± 0.019 | 0.0550 | −0.38 |
| 225 | 0.73 ± 0.01 | 0.165 ± 0.022 | 0.0491 | −0.23 |
| 195 | 0.63 ± 0.01 | 0.166 ± 0.016 | 0.0439 | −0.10 |
| 170 | 0.56 ± 0.01 | 0.139 ± 0.034 | 0.0393 | −0.01 |
| 145 | 0.49 ± 0.00 | 0.141 ± 0.022 | 0.0340 | 0.06 |
| 125 | 0.43 ± 0.00 | 0.114 ± 0.016 | 0.0286 | 0.12 |
| 105 | 0.38 ± 0.01 | 0.173 ± 0.036 | 0.0234 | 0.16 |
| 90 | 0.34 ± 0.00 | 0.099 ± 0.042 | 0.0190 | 0.19 |
| 75 | 0.31 ± 0.00 | 0.073 ± 0.012 | 0.0144 | 0.21 |
| 62 | 0.29 ± 0.00 | 0.072 ± 0.029 | 0.0108 | 0.23 |
| 50 | 0.27 ± 0.00 | 0.021 ± 0.007 | 0.0082 | 0.24 |
| 40 | 0.27 ± 0.00 | 0.069 ± 0.038 | 0.0060 | 0.24 |

Order of Mg/Fe/Zn/Ag in those boxes. α is the Warren–Cowley parameter of a shell, with its number of neighbours: negative where unlike neighbours are commoner than by chance. The strongest wave's share of the occupations' variance, and the correlation beyond a quarter of the box along each axis (a root mean square), are near 0 without long-range order. Both leave out the order that comes from each element's preference for kinds of site, which the next table has, so they are also 0 in a crystal that is fully ordered in that way
| T (K) | α at 4.03 Å (0.5) | α at 4.44 Å (0.5) | α at 4.64 Å (0.5) | α at 5.00 Å (0.5) | α at 5.30 Å (0.5) | Strongest wave | Far along a | Far along b | Far along c |
| --- | --- | --- | --- | --- | --- | --- | --- | --- | --- |
| 40000 | −0.002 | −0.004 | −0.002 | −0.008 | 0.000 | 0.009 | 0.01 | 0.01 | 0.02 |
| 16000 | −0.005 | −0.011 | −0.002 | −0.002 | −0.001 | 0.009 | 0.02 | 0.02 | 0.02 |
| 9000 | −0.016 | −0.024 | −0.005 | −0.002 | −0.005 | 0.009 | 0.01 | 0.01 | 0.02 |
| 6000 | −0.025 | −0.030 | −0.005 | −0.006 | −0.016 | 0.009 | 0.01 | 0.02 | 0.02 |
| 4000 | −0.037 | −0.056 | −0.004 | −0.006 | −0.033 | 0.009 | 0.01 | 0.01 | 0.01 |
| 3000 | −0.058 | −0.086 | −0.010 | −0.004 | −0.060 | 0.009 | 0.01 | 0.02 | 0.02 |
| 2400 | −0.073 | −0.114 | 0.000 | 0.001 | −0.085 | 0.009 | 0.01 | 0.02 | 0.01 |
| 2000 | −0.092 | −0.140 | −0.002 | 0.005 | −0.109 | 0.009 | 0.01 | 0.01 | 0.01 |
| 1700 | −0.112 | −0.169 | 0.003 | 0.015 | −0.136 | 0.009 | 0.01 | 0.01 | 0.01 |
| 1450 | −0.137 | −0.193 | 0.003 | 0.017 | −0.169 | 0.008 | 0.01 | 0.02 | 0.01 |
| 1200 | −0.168 | −0.225 | 0.004 | 0.034 | −0.205 | 0.008 | 0.01 | 0.01 | 0.01 |
| 1050 | −0.195 | −0.251 | 0.000 | 0.042 | −0.230 | 0.008 | 0.01 | 0.01 | 0.01 |
| 1027 | −0.203 | −0.254 | 0.002 | 0.045 | −0.236 | 0.008 | 0.01 | 0.01 | 0.01 |
| 987 | −0.210 | −0.261 | −0.001 | 0.050 | −0.245 | 0.008 | 0.01 | 0.01 | 0.01 |
| 948 | −0.216 | −0.267 | −0.004 | 0.052 | −0.249 | 0.008 | 0.01 | 0.01 | 0.01 |
| 900 | −0.227 | −0.274 | −0.006 | 0.056 | −0.258 | 0.008 | 0.01 | 0.01 | 0.01 |
| 869 | −0.234 | −0.280 | −0.009 | 0.060 | −0.264 | 0.008 | 0.01 | 0.01 | 0.01 |
| 829 | −0.244 | −0.286 | −0.013 | 0.063 | −0.273 | 0.008 | 0.01 | 0.01 | 0.01 |
| 780 | −0.256 | −0.294 | −0.019 | 0.067 | −0.282 | 0.008 | 0.01 | 0.01 | 0.01 |
| 750 | −0.264 | −0.299 | −0.023 | 0.069 | −0.289 | 0.008 | 0.01 | 0.01 | 0.01 |
| 711 | −0.273 | −0.305 | −0.031 | 0.075 | −0.296 | 0.007 | 0.01 | 0.01 | 0.01 |
| 680 | −0.279 | −0.309 | −0.037 | 0.077 | −0.301 | 0.007 | 0.01 | 0.01 | 0.01 |
| 632 | −0.290 | −0.314 | −0.049 | 0.079 | −0.308 | 0.007 | 0.01 | 0.01 | 0.01 |
| 600 | −0.295 | −0.317 | −0.057 | 0.081 | −0.312 | 0.007 | 0.01 | 0.01 | 0.01 |
| 520 | −0.309 | −0.324 | −0.087 | 0.088 | −0.321 | 0.008 | 0.01 | 0.01 | 0.01 |
| 450 | −0.317 | −0.328 | −0.117 | 0.092 | −0.326 | 0.008 | 0.01 | 0.01 | 0.01 |
| 390 | −0.322 | −0.329 | −0.151 | 0.086 | −0.328 | 0.008 | 0.01 | 0.01 | 0.01 |
| 340 | −0.326 | −0.330 | −0.179 | 0.086 | −0.330 | 0.008 | 0.01 | 0.01 | 0.01 |
| 300 | −0.328 | −0.331 | −0.211 | 0.078 | −0.331 | 0.008 | 0.01 | 0.01 | 0.01 |
| 260 | −0.329 | −0.332 | −0.239 | 0.064 | −0.331 | 0.009 | 0.01 | 0.02 | 0.02 |
| 225 | −0.330 | −0.332 | −0.268 | 0.043 | −0.332 | 0.010 | 0.01 | 0.02 | 0.02 |
| 195 | −0.331 | −0.332 | −0.287 | 0.019 | −0.332 | 0.011 | 0.02 | 0.03 | 0.02 |
| 170 | −0.331 | −0.332 | −0.300 | −0.011 | −0.332 | 0.013 | 0.02 | 0.04 | 0.02 |
| 145 | −0.332 | −0.333 | −0.311 | −0.052 | −0.333 | 0.014 | 0.02 | 0.06 | 0.02 |
| 125 | −0.332 | −0.333 | −0.321 | −0.091 | −0.333 | 0.018 | 0.02 | 0.09 | 0.02 |
| 105 | −0.333 | −0.333 | −0.326 | −0.140 | −0.333 | 0.021 | 0.02 | 0.13 | 0.03 |
| 90 | −0.333 | −0.333 | −0.327 | −0.180 | −0.333 | 0.025 | 0.03 | 0.16 | 0.03 |
| 75 | −0.333 | −0.333 | −0.329 | −0.218 | −0.333 | 0.028 | 0.03 | 0.20 | 0.04 |
| 62 | −0.333 | −0.333 | −0.330 | −0.239 | −0.333 | 0.032 | 0.04 | 0.22 | 0.04 |
| 50 | −0.333 | −0.333 | −0.330 | −0.254 | −0.333 | 0.032 | 0.04 | 0.23 | 0.04 |
| 40 | −0.333 | −0.333 | −0.331 | −0.261 | −0.333 | 0.033 | 0.04 | 0.24 | 0.04 |

The three sizes side by side, as 4×4×4 / 6×6×6 / 12×6×6 cells, with about 2667 / 237 / 72 kept sweeps at each temperature. A larger box whose energy stays above a smaller one's may have fallen out of equilibrium, and its entropy is then too high
| T (K) | Energy (meV/atom) | Heat capacity (k per shared site) | Strongest wave of Mg/Fe/Zn/Ag |
| --- | --- | --- | --- |
| 40000 | 20.20 / 20.14 / 20.16 | 0.00 / 0.00 / 0.00 | 0.05 / 0.02 / 0.01 |
| 16000 | 19.29 / 19.33 / 19.34 | 0.01 / 0.01 / 0.01 | 0.05 / 0.02 / 0.01 |
| 9000 | 18.16 / 18.17 / 18.17 | 0.02 / 0.02 / 0.02 | 0.05 / 0.02 / 0.01 |
| 6000 | 16.83 / 16.80 / 16.82 | 0.05 / 0.05 / 0.06 | 0.05 / 0.02 / 0.01 |
| 4000 | 14.83 / 14.81 / 14.79 | 0.11 / 0.11 / 0.11 | 0.05 / 0.02 / 0.01 |
| 3000 | 12.93 / 12.96 / 12.93 | 0.18 / 0.17 / 0.16 | 0.05 / 0.02 / 0.01 |
| 2400 | 11.27 / 11.22 / 11.28 | 0.26 / 0.24 / 0.25 | 0.05 / 0.02 / 0.01 |
| 2000 | 9.81 / 9.88 / 9.91 | 0.29 / 0.29 / 0.28 | 0.05 / 0.02 / 0.01 |
| 1700 | 8.54 / 8.59 / 8.61 | 0.34 / 0.34 / 0.32 | 0.05 / 0.02 / 0.01 |
| 1450 | 7.34 / 7.40 / 7.41 | 0.39 / 0.38 / 0.37 | 0.05 / 0.02 / 0.01 |
| 1200 | 6.01 / 6.09 / 6.08 | 0.45 / 0.40 / 0.42 | 0.04 / 0.02 / 0.01 |
| 1050 | 5.13 / 5.19 / 5.21 | 0.50 / 0.47 / 0.41 | 0.04 / 0.01 / 0.01 |
| 1027 | 5.00 / 5.03 / 5.04 | 0.47 / 0.51 / 0.46 | 0.04 / 0.01 / 0.01 |
| 987 | 4.74 / 4.77 / 4.77 | 0.49 / 0.47 / 0.46 | 0.04 / 0.01 / 0.01 |
| 948 | 4.51 / 4.54 / 4.55 | 0.48 / 0.48 / 0.46 | 0.04 / 0.01 / 0.01 |
| 900 | 4.19 / 4.25 / 4.27 | 0.49 / 0.51 / 0.48 | 0.04 / 0.01 / 0.01 |
| 869 | 3.98 / 4.06 / 4.06 | 0.49 / 0.50 / 0.45 | 0.04 / 0.01 / 0.01 |
| 829 | 3.74 / 3.80 / 3.81 | 0.52 / 0.50 / 0.50 | 0.04 / 0.01 / 0.01 |
| 780 | 3.44 / 3.50 / 3.49 | 0.50 / 0.50 / 0.52 | 0.04 / 0.01 / 0.01 |
| 750 | 3.21 / 3.27 / 3.29 | 0.49 / 0.49 / 0.49 | 0.04 / 0.01 / 0.01 |
| 711 | 3.01 / 3.03 / 3.03 | 0.50 / 0.49 / 0.45 | 0.04 / 0.01 / 0.01 |
| 680 | 2.81 / 2.84 / 2.85 | 0.48 / 0.51 / 0.44 | 0.04 / 0.01 / 0.01 |
| 632 | 2.52 / 2.55 / 2.56 | 0.48 / 0.46 / 0.43 | 0.04 / 0.01 / 0.01 |
| 600 | 2.31 / 2.37 / 2.38 | 0.47 / 0.46 / 0.38 | 0.04 / 0.01 / 0.01 |
| 520 | 1.85 / 1.89 / 1.93 | 0.43 / 0.38 / 0.30 | 0.04 / 0.01 / 0.01 |
| 450 | 1.50 / 1.58 / 1.60 | 0.38 / 0.31 / 0.24 | 0.04 / 0.01 / 0.01 |
| 390 | 1.26 / 1.30 / 1.35 | 0.31 / 0.27 / 0.24 | 0.04 / 0.01 / 0.01 |
| 340 | 1.07 / 1.11 / 1.14 | 0.29 / 0.28 / 0.25 | 0.04 / 0.01 / 0.01 |
| 300 | 0.93 / 0.95 / 0.99 | 0.27 / 0.25 / 0.21 | 0.04 / 0.01 / 0.01 |
| 260 | 0.80 / 0.81 / 0.85 | 0.25 / 0.23 / 0.20 | 0.04 / 0.02 / 0.01 |
| 225 | 0.69 / 0.71 / 0.73 | 0.26 / 0.25 / 0.17 | 0.05 / 0.02 / 0.01 |
| 195 | 0.58 / 0.61 / 0.63 | 0.26 / 0.20 / 0.17 | 0.05 / 0.02 / 0.01 |
| 170 | 0.49 / 0.53 / 0.56 | 0.22 / 0.23 / 0.14 | 0.06 / 0.02 / 0.01 |
| 145 | 0.43 / 0.45 / 0.49 | 0.25 / 0.14 / 0.14 | 0.07 / 0.03 / 0.01 |
| 125 | 0.36 / 0.40 / 0.43 | 0.23 / 0.15 / 0.11 | 0.08 / 0.03 / 0.02 |
| 105 | 0.30 / 0.34 / 0.38 | 0.21 / 0.14 / 0.17 | 0.09 / 0.04 / 0.02 |
| 90 | 0.26 / 0.30 / 0.34 | 0.16 / 0.09 / 0.10 | 0.11 / 0.05 / 0.02 |
| 75 | 0.23 / 0.27 / 0.31 | 0.10 / 0.09 / 0.07 | 0.12 / 0.05 / 0.03 |
| 62 | 0.22 / 0.25 / 0.29 | 0.00 / 0.03 / 0.07 | 0.13 / 0.05 / 0.03 |
| 50 | 0.22 / 0.24 / 0.27 | 0.00 / 0.02 / 0.02 | 0.13 / 0.06 / 0.03 |
| 40 | 0.22 / 0.24 / 0.27 | 0.01 / 0.00 / 0.07 | 0.13 / 0.06 / 0.03 |
